# A pull to the peak of the stress for S1: Yb2Os3S8O24

Its self-consistent runs, the preliminary ones and those for corrections included. Energies and band edges depend on the program, functional, cutoff and k-points. This build of our DFT code has its own zero of energy, so its totals and levels can't be compared with an earlier build's, and its gaps can differ too
| Program | Functional | Cutoff (eV) | Cell | Å³/atom | k-points | Energy (eV) | Pressure (GPa) | Largest force (eV/Å) |
| --- | --- | --- | --- | --- | --- | --- | --- | --- |
| Our DFT code | r2scan+rvv10 (spin) | 500 | Yb2Os3S8O24 | 13.298 | 13 | −246.26483 | 0.431 | 0.1745 |
| Our DFT code | r2scan+rvv10 (spin) | 500 | Yb2Os3S8O24 | 13.342 | 51 | −246.26238 | 0.001 | 0.0064 |
| Our DFT code | r2scan+rvv10 (spin) | 500 | Yb2Os3S8O24 | 13.342 | 106 | −246.25933 | −0.000 | 0.0231 |
| Our DFT code | r2scan+rvv10 (spin) | 500 | Yb2Os3S8O24 | 13.400 | 71 | −246.24472 | −0.385 | 0.0008 |
| Our DFT code | r2scan+rvv10 (spin) | 500 | Yb2Os3S8O24 | 13.534 | 71 | −246.22776 | −0.967 | 0.0007 |
| Our DFT code | r2scan+rvv10 (spin) | 500 | Yb2Os3S8O24 | 13.534 | 71 | −246.23255 | −0.876 | 0.0022 |
| Our DFT code | r2scan+rvv10 (spin) | 500 | Yb2Os3S8O24 | 13.399 | 71 | −246.23329 | −0.301 | 0.0007 |
| Our DFT code | r2scan+rvv10 (spin) | 500 | Yb2Os3S8O24 | 13.399 | 71 | −246.23256 | −0.319 | 0.0008 |
| Our DFT code | r2scan+rvv10 (spin) | 500 | Yb2Os3S8O24 | 13.399 | 71 | −246.23675 | −0.339 | 0.0007 |
| Our DFT code | r2scan+rvv10 (spin) | 500 | Yb2Os3S8O24 | 13.403 | 71 | −246.24566 | −0.397 | 0.0012 |
| Our DFT code | r2scan+rvv10 (spin) | 500 | Yb2Os3S8O24 | 13.579 | 71 | −245.97276 | −1.524 | 0.0009 |
| Our DFT code | r2scan+rvv10 (spin) | 500 | Yb2Os3S8O24 | 13.587 | 71 | −245.97337 | −1.582 | 0.0018 |
| Our DFT code | r2scan+rvv10 (spin) | 500 | Yb2Os3S8O24 | 13.814 | 71 | −245.25480 | −2.375 | 0.0080 |
| Our DFT code | r2scan+rvv10 (spin) | 500 | Yb2Os3S8O24 | 13.852 | 71 | −245.35123 | −2.492 | 0.0044 |
| Our DFT code | r2scan+rvv10 (spin) | 500 | Yb2Os3S8O24 | 13.889 | 71 | −245.35701 | −2.660 | 0.0031 |
| Our DFT code | r2scan+rvv10 (spin) | 500 | Yb2Os3S8O24 | 13.868 | 71 | −245.35937 | −2.558 | 0.0080 |
| Our DFT code | r2scan+rvv10 (spin) | 500 | Yb2Os3S8O24 | 14.110 | 71 | −244.21528 | −1.820 | 0.0060 |
| Our DFT code | r2scan+rvv10 (spin) | 500 | Yb2Os3S8O24 | 14.349 | 71 | −244.56025 | −3.527 | 0.0078 |
| Our DFT code | r2scan+rvv10 (spin) | 500 | Yb2Os3S8O24 | 14.302 | 71 | −244.64655 | −3.654 | 0.0029 |
| Our DFT code | r2scan+rvv10 (spin) | 500 | Yb2Os3S8O24 | 14.205 | 71 | −244.66710 | −3.375 | 0.0032 |
| Our DFT code | r2scan+rvv10 (spin) | 500 | Yb2Os3S8O24 | 14.145 | 71 | −244.67015 | −3.187 | 0.0062 |
| Our DFT code | r2scan+rvv10 (spin) | 500 | Yb2Os3S8O24 | 14.376 | 71 | −244.69974 | −3.252 | 0.0089 |
| Our DFT code | r2scan+rvv10 (spin) | 500 | Yb2Os3S8O24 | 14.016 | 71 | −245.80604 | −2.187 | 0.0028 |
| Our DFT code | r2scan+rvv10 (spin) | 500 | Yb2Os3S8O24 | 13.887 | 71 | −246.39892 | −1.643 | 0.0085 |
| Our DFT code | r2scan+rvv10 (spin) | 500 | Yb2Os3S8O24 | 13.873 | 71 | −246.65765 | −1.512 | 0.0050 |
| Our DFT code | r2scan+rvv10 (spin) | 500 | Yb2Os3S8O24 | 13.904 | 71 | −246.71341 | −1.650 | 0.0091 |
| Our DFT code | r2scan+rvv10 (spin) | 500 | Yb2Os3S8O24 | 13.904 | 71 | −246.71365 | −1.645 | 0.0052 |
| Our DFT code | r2scan+rvv10 (spin) | 500 | Yb2Os3S8O24 | 14.012 | 71 | −245.13210 | −2.483 | 0.0037 |
| Our DFT code | r2scan+rvv10 (spin) | 500 | Yb2Os3S8O24 | 14.046 | 71 | −245.17336 | −2.678 | 0.0112 |
| Our DFT code | r2scan+rvv10 (spin) | 500 | Yb2Os3S8O24 | 14.018 | 71 | −245.17747 | −2.608 | 0.0054 |
| Our DFT code | r2scan+rvv10 (spin) | 500 | Yb2Os3S8O24 | 14.267 | 71 | −244.48942 | −3.013 | 0.0073 |
| Our DFT code | r2scan+rvv10 (spin) | 500 | Yb2Os3S8O24 | 13.896 | 71 | −245.77416 | −1.249 | 0.0107 |
| Our DFT code | r2scan+rvv10 (spin) | 500 | Yb2Os3S8O24 | 13.830 | 71 | −246.49652 | −1.508 | 0.0103 |
| Our DFT code | r2scan+rvv10 (spin) | 500 | Yb2Os3S8O24 | 13.742 | 71 | −246.86668 | −0.979 | 0.0060 |
| Our DFT code | r2scan+rvv10 (spin) | 500 | Yb2Os3S8O24 | 13.741 | 71 | −246.93564 | −0.929 | 0.0017 |
| Our DFT code | r2scan+rvv10 (spin) | 500 | Yb2Os3S8O24 | 13.755 | 71 | −246.93716 | −0.994 | 0.0075 |
| Our DFT code | r2scan+rvv10 (spin) | 500 | Yb2Os3S8O24 | 13.758 | 71 | −246.93708 | −1.017 | 0.0125 |
| Our DFT code | r2scan+rvv10 (spin) | 500 | Yb2Os3S8O24 | 14.082 | 71 | −244.93600 | −2.925 | 0.0097 |
| Our DFT code | r2scan+rvv10 (spin) | 500 | Yb2Os3S8O24 | 14.207 | 71 | −244.38391 | −3.407 | 0.0038 |
| Our DFT code | r2scan+rvv10 (spin) | 500 | Yb2Os3S8O24 | 14.197 | 71 | −244.38639 | −3.317 | 0.0045 |
| Our DFT code | r2scan+rvv10 (spin) | 500 | Yb2Os3S8O24 | 14.133 | 71 | −244.66146 | −1.728 | 0.0088 |
| Our DFT code | r2scan+rvv10 (spin) | 500 | Yb2Os3S8O24 | 14.001 | 71 | −245.35236 | −1.593 | 0.0103 |
| Our DFT code | r2scan+rvv10 (spin) | 500 | Yb2Os3S8O24 | 13.850 | 71 | −245.95094 | −1.346 | 0.0089 |
| Our DFT code | r2scan+rvv10 (spin) | 500 | Yb2Os3S8O24 | 13.701 | 71 | −246.51920 | −0.778 | 0.0072 |
| Our DFT code | r2scan+rvv10 (spin) | 500 | Yb2Os3S8O24 | 13.533 | 71 | −246.97194 | 0.142 | 0.0051 |
| Our DFT code | r2scan+rvv10 (spin) | 500 | Yb2Os3S8O24 | 13.693 | 71 | −247.00793 | −0.722 | 0.0017 |
| Our DFT code | r2scan+rvv10 (spin) | 500 | Yb2Os3S8O24 | 13.681 | 71 | −247.00794 | −0.662 | 0.0072 |
| Our DFT code | r2scan+rvv10 (spin) | 500 | Yb2Os3S8O24 | 13.684 | 71 | −247.00791 | −0.675 | 0.0027 |
